# A search for the first reaction for S1: Dy3Au4F13

Its self-consistent runs, the preliminary ones and those for corrections included. Energies and band edges depend on the cutoff and k-points, and different programs and functionals share no zero
| Program | Functional | Cutoff (eV) | Cell | Å³/atom | k-points | Energy (eV) | Pressure (GPa) | Largest force (eV/Å) |
| --- | --- | --- | --- | --- | --- | --- | --- | --- |
| VASP | r2scan+rvv10 (spin, 4f in the core) | 500 | Dy4Au10F42 | 15.832 | 6 | −857.57085 |  | 0.5461 |
| VASP | r2scan+rvv10 (4f in the core) | 600 | Dy4Au10F42 | 14.365 | 3 | −858.34906 | 0.047 | 0.0253 |
| VASP | r2scan+rvv10 (4f in the core) | 600 | Dy4Au10F42 | 14.401 | 4 | −858.35190 | −0.013 | 0.0081 |
| VASP | r2scan+rvv10 (4f in the core) | 600 | Dy4Au10F42 | 14.401 | 14 | −858.35226 | −0.010 | 0.0073 |
| VASP | r2scan+rvv10 (spin) | 500 | O8 | 12.975 | 12 | −45.84282 |  | 0.6843 |
| VASP | r2scan+rvv10 (spin) | 600 | O8 | 16.454 | 12 | −46.56325 | 0.070 | 0.0352 |
| VASP | r2scan+rvv10 (spin) | 600 | O8 | 16.393 | 9 | −46.56359 | 0.007 | 0.0042 |
| VASP | r2scan+rvv10 | 500 | O8 | 16.393 | 9 | −40.87265 |  | 0.2181 |
| VASP | r2scan+rvv10 (spin) | 500 | O8 | 16.393 | 9 | −46.54343 |  | 0.1065 |
| VASP | r2scan+rvv10 (spin) | 500 | O8 | 16.393 | 9 | −46.54144 |  | 0.0978 |
| VASP | r2scan+rvv10 (spin) | 500 | O16 | 16.393 | 9 | −93.06973 |  | 0.0946 |
| VASP | r2scan+rvv10 (spin) | 500 | O16 | 16.393 | 10 | −93.08538 |  | 0.0902 |
| VASP | r2scan+rvv10 (spin) | 600 | O8 | 16.393 | 26 | −46.56325 | −0.108 | 0.0045 |
| VASP | r2scan+rvv10 (spin) | 500 | O8 | 12.975 | 24 | −45.84319 |  | 0.6848 |
| VASP | r2scan+rvv10 (spin) | 500 | O8 | 12.975 | 24 | −46.15198 |  | 0.6853 |
| VASP | r2scan+rvv10 (spin) | 500 | O16 | 12.975 | 22 | −92.15458 |  | 0.7489 |
| VASP | r2scan+rvv10 (spin) | 500 | Ti12O22 | 11.303 | 9 | −418.85094 |  | 0.6319 |
| VASP | r2scan+rvv10 (spin) | 600 | Ti12O22 | 11.242 | 9 | −419.09892 | 0.030 | 0.0297 |
| VASP | r2scan+rvv10 | 500 | Ti12O22 | 11.242 | 14 | −418.87464 |  | 0.2488 |
| VASP | r2scan+rvv10 (spin) | 500 | Ti12O22 | 11.242 | 14 | −418.97996 |  | 0.0702 |
| VASP | r2scan+rvv10 (spin) | 500 | Ti12O22 | 11.242 | 14 | −418.98081 |  | 0.0982 |
| VASP | r2scan+rvv10 (spin) | 500 | Ti12O22 | 11.242 | 14 | −418.98082 |  | 0.0890 |
| VASP | r2scan+rvv10 (spin) | 500 | Ti12O22 | 11.242 | 14 | −418.98077 |  | 0.0833 |
| VASP | r2scan+rvv10 (spin) | 500 | Ti12O22 | 11.242 | 14 | −418.97996 |  | 0.0703 |
| VASP | r2scan+rvv10 (spin) | 500 | Ti12O22 | 11.242 | 14 | −418.97996 |  | 0.0708 |
| VASP | r2scan+rvv10 (spin) | 500 | Ti12O22 | 11.242 | 14 | −418.95426 |  | 0.2112 |
| VASP | r2scan+rvv10 (spin) | 600 | Ti12O22 | 11.242 | 48 | −419.09692 | 0.036 | 0.0789 |
| VASP | r2scan+rvv10 (spin) | 500 | Ti4O8 | 10.222 | 16 | −146.40333 |  | 0.0331 |
| VASP | r2scan+rvv10 | 600 | Ti4O8 | 10.145 | 12 | −146.45188 | 0.024 | 0.0081 |
| VASP | r2scan+rvv10 | 600 | Ti4O8 | 10.145 | 39 | −146.45347 | 0.033 | 0.0082 |
| VASP | r2scan+rvv10 (spin) | 500 | Ti8O16 | 10.725 | 8 | −292.72989 |  | 0.1148 |
| VASP | r2scan+rvv10 | 600 | Ti8O16 | 10.644 | 8 | −292.81670 | 0.090 | 0.0225 |
| VASP | r2scan+rvv10 | 600 | Ti8O16 | 10.644 | 24 | −292.81963 | 0.086 | 0.0213 |
| VASP | r2scan+rvv10 (spin) | 500 | Ti2O4 | 10.403 | 15 | −73.14892 |  | 0.0108 |
| VASP | r2scan+rvv10 | 600 | Ti2O4 | 10.331 | 12 | −73.17050 | 0.100 | 0.0048 |
| VASP | r2scan+rvv10 | 600 | Ti2O4 | 10.331 | 42 | −73.17343 | 0.074 | 0.0068 |
| VASP | r2scan+rvv10 (spin) | 500 | Au4O6 | 13.332 | 12 | −233.86840 |  | 0.1084 |
| VASP | r2scan+rvv10 | 600 | Au4O6 | 12.980 | 10 | −233.91432 | 0.124 | 0.0066 |
| VASP | r2scan+rvv10 | 600 | Au4O6 | 12.980 | 44 | −233.91464 | 0.140 | 0.0081 |
| VASP | r2scan+rvv10 (spin, 4f in the core) | 500 | F14Ti2Dy2 | 14.059 | 10 | −205.99821 |  | 0.1748 |
| VASP | r2scan+rvv10 (4f in the core) | 600 | F14Ti2Dy2 | 13.824 | 6 | −205.99169 | −0.044 | 0.0320 |
| VASP | r2scan+rvv10 (4f in the core) | 600 | F14Ti2Dy2 | 13.824 | 28 | −205.99190 | 0.004 | 0.0321 |
